# Self-consistent phonons for S51: Tl2GaRhF6

Its self-consistent runs, the preliminary ones and those for corrections included. Energies and band edges depend on the cutoff and k-points, and different programs and functionals share no zero. A gap that is reported also takes in k-points off these meshes
| Program | Functional | Cutoff (eV) | Cell | Å³/atom | k-points | Energy (eV) | Band edges on its mesh (eV) | Pressure (GPa) | Largest force (eV/Å) |
| --- | --- | --- | --- | --- | --- | --- | --- | --- | --- |
| Our DFT code | r2scan+rvv10 | 500 | Tl2Ga1Rh1F6 | 15.363 | 21 | −37973.18513 | 7.6096 8.9465 | −0.391 | 0.0921 |
| Our DFT code | r2scan+rvv10 | 500 | Tl2Ga1Rh1F6 | 15.315 | 21 | −37973.18667 | 7.6495 8.9915 | 0.001 | 0.0005 |
| Our DFT code | r2scan+rvv10 | 500 | Tl2Ga1Rh1F6 | 15.315 | 80 | −37973.18681 | 7.7533 9.0088 | 0.000 | 0.0006 |
| Our DFT code | r2scan+rvv10 | 500 | Tl2Ga1Rh1F6 | 15.315 | 36 | −37973.18674 | 7.7122 9.0078 | −0.000 | 0.0006 |
| Our DFT code | r2scan+rvv10 | 500 | Tl16Ga8Rh8F48 | 15.602 | 5 | −303781.42777 | 7.4612 8.2864 | −0.150 | 2.8881 |
| Our DFT code | r2scan+rvv10 | 500 | Tl16Ga8Rh8F48 | 15.602 | 5 | −303781.83401 | 7.5052 8.5558 | −0.218 | 2.3462 |
| Our DFT code | r2scan+rvv10 | 500 | Tl16Ga8Rh8F48 | 15.602 | 5 | −303781.59795 | 7.4540 8.4521 | −0.299 | 3.2955 |
| Our DFT code | r2scan+rvv10 | 500 | Tl16Ga8Rh8F48 | 15.602 | 5 | −303781.69008 | 7.5275 8.4108 | −0.509 | 2.1814 |
| Our DFT code | r2scan+rvv10 | 500 | Tl16Ga8Rh8F48 | 15.602 | 5 | −303782.05761 | 7.5099 8.4299 | −0.306 | 2.1212 |
| Our DFT code | r2scan+rvv10 | 500 | Tl16Ga8Rh8F48 | 15.602 | 5 | −303782.48214 | 7.5305 8.4965 | −1.111 | 2.2277 |
| Our DFT code | r2scan+rvv10 | 500 | Tl16Ga8Rh8F48 | 15.602 | 5 | −303781.61017 | 7.5316 8.3470 | −1.068 | 2.1467 |
| Our DFT code | r2scan+rvv10 | 500 | Tl16Ga8Rh8F48 | 15.602 | 5 | −303781.40370 | 7.5181 8.2427 | −0.610 | 2.3902 |
| Our DFT code | r2scan+rvv10 | 500 | Tl16Ga8Rh8F48 | 15.602 | 5 | −303781.33275 | 7.6436 8.4811 | −0.071 | 3.2095 |
| Our DFT code | r2scan+rvv10 | 500 | Tl16Ga8Rh8F48 | 15.602 | 5 | −303781.56286 | 7.5282 8.2862 | −0.098 | 2.6925 |
| Our DFT code | r2scan+rvv10 | 500 | Tl16Ga8Rh8F48 | 15.602 | 5 | −303781.46340 | 7.4670 8.4440 | −0.028 | 2.1946 |
| Our DFT code | r2scan+rvv10 | 500 | Tl16Ga8Rh8F48 | 15.602 | 5 | −303781.33630 | 7.5026 8.3611 | 0.222 | 3.3676 |
| Our DFT code | r2scan+rvv10 | 500 | Tl16Ga8Rh8F48 | 15.602 | 5 | −303780.83883 | 7.5393 8.3517 | −0.498 | 2.7600 |
| Our DFT code | r2scan+rvv10 | 500 | Tl16Ga8Rh8F48 | 15.602 | 5 | −303782.22575 | 7.5138 8.4427 | −0.222 | 2.0236 |
